# Excerpts of the magnetic runs: Dy5Al2N3F12 (part 1 of 3)

The nominal charges in Dy5Al2N3F12 are Dy +3, Al +3, N -3 and F -1.

Starting structure, polymorph S2, as r²SCAN+rVV10 relaxed it
atoms  volume (Å³ an atom)
44     13.213

Our DFT code, linear response in r²SCAN+U, polymorph S2, in a first state, with U in = Dy 4.0 eV, cell repeated 2×1×1
Crystal: 88 atoms, lattice volume = 1162.715 Å³
Dy (atom 34 and its equivalents): n₀ = 9.0253, χ₀ = -0.0235 eV⁻¹, χ = -0.0230 eV⁻¹, U = 0.958 eV
Dy (atom 35 and its equivalents): n₀ = 9.0233, χ₀ = -0.0237 eV⁻¹, χ = -0.0232 eV⁻¹, U = 0.916 eV
Dy (atom 36 and its equivalents): n₀ = 9.0110, χ₀ = -0.0139 eV⁻¹, χ = -0.0137 eV⁻¹, U = 0.989 eV
Dy (atom 37 and its equivalents): n₀ = 9.0103, χ₀ = -0.0142 eV⁻¹, χ = -0.0140 eV⁻¹, U = 0.950 eV
Dy (atom 38 and its equivalents): n₀ = 9.0088, χ₀ = -0.0140 eV⁻¹, χ = -0.0138 eV⁻¹, U = 0.962 eV
Dy (atom 39 and its equivalents): n₀ = 9.0233, χ₀ = -0.0188 eV⁻¹, χ = -0.0183 eV⁻¹, U = 1.572 eV
Dy (atom 40 and its equivalents): n₀ = 9.0237, χ₀ = -0.0211 eV⁻¹, χ = -0.0208 eV⁻¹, U = 0.772 eV
Dy (atom 41 and its equivalents): n₀ = 9.0263, χ₀ = -0.0214 eV⁻¹, χ = -0.0210 eV⁻¹, U = 0.826 eV
(the other sites' lines are left out, though they count in each element's mean)

Mean energy of the shell's filled levels (eV), polymorph S2, and the U at which r²SCAN+U meets HSE06: U in + (HSE06 − at U in) / (at U in + 1 − at U in)
element  measured from                      HSE06  at U in  at U in + 1  U (eV)
Dy       the mean of the filled F p levels  0.519  -0.154   -0.725       2.82

Our DFT code, linear response in r²SCAN+U, polymorph S2, in the lowest state of the search below, with U in = Dy 2.82 eV, cell repeated 2×1×1
Crystal: 88 atoms, lattice volume = 1162.715 Å³
The response gave no U.

U by element, polymorph S2. The U used comes from the state before the last search, as the mean over that element's sites, and the last column is how far it moves when recalculated in that search's lowest state
element  U used (eV)  from              change (eV)
Dy       2.82         matched to HSE06  no usable value

Occupation-matrix control in r²SCAN+U, polymorph S2, Dy with 9 electrons: 37 of 37 starts converged (its two orbital bases give 37 distinct high-spin fillings), and the lowest 10 are listed.
  
start                                                                above lowest (eV an ion)  gap (eV)  moments (μB)
↑ z3 xz2 yz2 z(x2-y2) xyz x(x2-3y2) y(3x2-y2), ↓ z3 y(3x2-y2)        0.0000                    1.52      Dy |m| 4.91 to 4.92
↑ x3 y3 z3 x(y2-z2) y(z2-x2) z(x2-y2) xyz, ↓ x3 z3                   0.0000                    1.50      Dy |m| 4.91 to 4.92
↑ z3 xz2 yz2 z(x2-y2) xyz x(x2-3y2) y(3x2-y2), ↓ yz2 xyz             0.0003                    1.51      Dy |m| 4.91 to 4.92
↑ z3 xz2 yz2 z(x2-y2) xyz x(x2-3y2) y(3x2-y2), ↓ xz2 y(3x2-y2)       0.0008                    1.51      Dy |m| 4.91 to 4.92
↑ z3 xz2 yz2 z(x2-y2) xyz x(x2-3y2) y(3x2-y2), ↓ xyz y(3x2-y2)       0.0008                    1.51      Dy |m| 4.91 to 4.92
↑ x3 y3 z3 x(y2-z2) y(z2-x2) z(x2-y2) xyz, ↓ y3 z3                   0.0011                    1.51      Dy |m| 4.91 to 4.92
↑ z3 xz2 yz2 z(x2-y2) xyz x(x2-3y2) y(3x2-y2), ↓ z(x2-y2) x(x2-3y2)  0.0012                    1.51      Dy |m| 4.91 to 4.92
↑ z3 xz2 yz2 z(x2-y2) xyz x(x2-3y2) y(3x2-y2), ↓ xz2 yz2             0.0013                    1.51      Dy |m| 4.91 to 4.92
↑ z3 xz2 yz2 z(x2-y2) xyz x(x2-3y2) y(3x2-y2), ↓ xz2 z(x2-y2)        0.0016                    1.51      Dy |m| 4.91 to 4.92
↑ x3 y3 z3 x(y2-z2) y(z2-x2) z(x2-y2) xyz, ↓ x(y2-z2) y(z2-x2)       0.0027                    1.51      Dy |m| 4.91 to 4.92

The routes to the ground state at that U, polymorph S2. Each is named for its start, which the run is free to leave. The fillings tried have the nominal charge's count of electrons, or one within an electron of it. Where none of them beat the state that the search began with, an element's lowest filling is that state's
route                          E (eV)         gap (eV)  moments (μB)
lowest of all                  -130169.82073  1.522     Dy |m| 4.91 to 4.92
each element's lowest filling  -130169.82058  1.522     Dy |m| 4.91 to 4.92
Our code's search              -130169.76962  1.515     Dy |m| 4.91 to 4.92
U-ramping                      not converged            none

Unlike fillings after relaxation of the cell and atoms in r²SCAN+U+D4, polymorph S2. The spin orders are calculated on filling 1
state      atoms  volume (Å³ an atom)  space group  E (eV)        gap (eV)  moments (μB)
filling 1  44     13.458               P1           -130172.8791  1.416     Dy |m| 4.91 to 4.93
filling 2  44     13.464               P1           -130172.8503  1.399     Dy |m| 4.91 to 4.93

The same in HSE06+D4, polymorph S2
state      E (eV)         gap (eV)  moments (μB)
filling 1  -130000.91575  3.613     Dy |m| 4.91 to 4.93
filling 2  -130000.8779   3.577     Dy |m| 4.91 to 4.93

The primitive cell to which the supercells and wavevectors below refer, and its spins, polymorph S2
a =   5.5823  -0.0001   0.0008  (Å; length 5.582)
b =   0.5156   7.8326  -0.0043  (Å; length 7.850)
c =   0.2494   3.5604  13.5407  (Å; length 14.003)
element  fractional position   moment (μB)
Dy       0.0621 0.9976 0.1055  +4.93
Dy       0.5581 0.0932 0.9043  +4.93
Dy       0.8614 0.9472 0.3645  +4.93
Dy       0.4232 0.7996 0.5411  +4.91
Dy       0.9150 0.4375 0.4525  +4.91
Dy       0.4052 0.2490 0.6316  +4.91
Dy       0.3049 0.7427 0.8192  +4.92
Dy       0.7914 0.5837 0.1824  +4.92
Dy       0.8487 0.5150 0.7416  +4.92
Dy       0.3297 0.2873 0.2742  +4.92

Collinear spin orders in r²SCAN+U, polymorph S2, with the occupation matrices held (which in tests changed such energies by up to about a third): the lowest 14 of 38, each against parallel spins in its own supercell (rows of the matrix on the primitive cell)
supercell    spins                 above parallel (meV a primitive cell)  gap (eV)
110/020/001  duudduuduuudduuddudd  -2.168                                 1.48
100/010/001  uuuduudduu            -2.088                                 1.42
101/010/002  duudduddduududuuuuud  -2.086                                 1.48
101/010/002  duuduuddduududuuuuud  -2.084                                 1.48
100/010/001  uuuddudduu            -2.056                                 1.42
100/010/001  ududuuuddu            -1.966                                 1.48
101/010/002  duudddddduududuuuuud  -1.908                                 1.48
100/010/001  udduududdu            -1.869                                 1.48
100/010/001  uuuddddduu            -1.796                                 1.42
101/011/002  dududduduuududuududd  -1.766                                 1.48
100/010/001  uuuuuddduu            -1.683                                 1.42
100/010/001  uuuududduu            -1.657                                 1.43
100/010/001  udduduuddu            -1.626                                 1.48
110/020/001  dddudududuuuududuuud  -1.488                                 1.48

The order that is called the lowest from here on, polymorph S2
duudduuduuudduuddudd in 110/020/001







The lowest order after its own relaxation in r²SCAN+U+D4, polymorph S2. A supercell has its own k-mesh, so this energy doesn't compare with the primitive cell's
state         atoms  volume (Å³ an atom)  space group  E (eV)         gap (eV)  moments (μB)
lowest order  88     13.458               P1           -260345.76528  1.477     Dy |m| 4.91 to 4.93



Our DFT code, the run with spin–orbit coupling, polymorph S2. Fully relativistic potentials give this energy a zero of its own.
  R²SCAN+U gives a shell that isn't half full too little orbital moment, in an f shell by several times, so its orbital and total
  moments here are unreliable
Magnetization: |M| = 0.0000 μB,  M = (+0.0000, -0.0000, -0.0000) μB
E sigma→0 (E₀):  -259920.523665 eV
--- Hubbard shell moments (per corrected site; Tr N in electrons; μ in μ_B) ---
  shell 0 (Dy): Tr N=9.0361  μ_S=(-4.8572, -0.0006, -0.0004)  μ_L=(-0.8004, -0.0046, -0.0004)  μ=(-5.6577, -0.0052, -0.0008)
  shell 1 (Dy): Tr N=9.0738  μ_S=(+1.0147, +0.0066, +0.0053)  μ_L=(-0.0231, +0.0498, +0.0137)  μ=(+0.9916, +0.0564, +0.0190)
  shell 2 (Dy): Tr N=9.0153  μ_S=(+4.8699, -0.0022, -0.0036)  μ_L=(+0.6919, -0.0390, -0.0598)  μ=(+5.5618, -0.0412, -0.0635)
  shell 3 (Dy): Tr N=9.0103  μ_S=(-4.8748, -0.0005, -0.0010)  μ_L=(-0.8220, -0.0071, -0.0225)  μ=(-5.6968, -0.0076, -0.0234)
  shell 4 (Dy): Tr N=9.0264  μ_S=(-0.9756, +0.0110, -0.0131)  μ_L=(+0.0087, +0.0693, -0.1339)  μ=(-0.9669, +0.0803, -0.1470)
  (the other shells' lines are left out)

Our DFT code, high-frequency dielectric response in HSE06, polymorph S2
The run left the spins that it started with, so it sets no share of exact exchange, and the final method is HSE06+D4.

On the structure relaxed in HSE06+D4, polymorph S2 (88 atoms, P1, 13.529 Å³ an atom). The gaps are between the points of a coarse k-mesh, and so are upper limits
method and order          E (eV)         gap (eV)  net moment (μB)  moments (μB)
HSE06+D4, lowest order    -260001.92759  3.762     0.0              Dy |m| 4.91 to 4.93
HSE06+D4, parallel spins  -260001.93061  3.692     90.0             Dy |m| 4.91 to 4.93
runs in which some moments turned over or changed size, to under a third, and which so ended in another state than they started in: the second row

The lowest order's own cell after that relaxation, and its moments over 0.3 μB, polymorph S2
a =   5.0584  -7.8588   0.0120  (Å; length 9.346)
b =  -6.0904  -7.8602  -0.0057  (Å; length 9.944)
c =  -0.2691  -3.5733 -13.5859  (Å; length 14.051)
element  fractional position   moment (μB)
Dy       0.0329 0.9699 0.8968  -4.93
Dy       0.7366 0.1739 0.0947  +4.93
Dy       0.4625 0.5956 0.6350  +4.92
Dy       0.3118 0.8864 0.4567  -4.91
Dy       0.7420 0.8305 0.5478  -4.91
Dy       0.5739 0.1754 0.3653  +4.91
Dy       0.2800 0.9764 0.1795  +4.92
Dy       0.6039 0.8122 0.8184  -4.92
Dy       0.6649 0.8184 0.2568  +4.92
Dy       0.5234 0.1913 0.7304  +4.92
Dy       0.5331 0.4698 0.8969  +4.93
Dy       0.2365 0.6737 0.0948  -4.93
Dy       0.9636 0.0956 0.6347  -4.92
Dy       0.8119 0.3866 0.4570  +4.91
Dy       0.2441 0.3287 0.5479  +4.91
Dy       0.0726 0.6757 0.3655  -4.91
Dy       0.7803 0.4765 0.1795  -4.92
Dy       0.1043 0.3124 0.8182  +4.92
Dy       0.1651 0.3184 0.2569  -4.93
Dy       0.0225 0.6916 0.7299  -4.92

Starting structure, polymorph S21, as r²SCAN+rVV10 relaxed it
atoms  volume (Å³ an atom)
44     13.876

Our DFT code, linear response in r²SCAN+U, polymorph S21, in a first state, with U in = Dy 4.0 eV, cell repeated 2×1×1
Crystal: 88 atoms, lattice volume = 1221.061 Å³
The response gave no U.

Our DFT code, linear response in r²SCAN+U, polymorph S21, in the lowest state of an earlier search, with U in = Dy 4.0 eV, cell repeated 2×1×1
Crystal: 88 atoms, lattice volume = 1221.061 Å³
The response gave no U.

Mean energy of the shell's filled levels (eV), polymorph S21, and the U at which r²SCAN+U meets HSE06: U in + (HSE06 − at U in) / (at U in + 1 − at U in)
element  measured from                      HSE06  at U in  at U in + 1  U (eV)
Dy       the mean of the filled F p levels  0.535  -0.158   -0.719       2.77

Our DFT code, linear response in r²SCAN+U, polymorph S21, in the lowest state of the search below, with U in = Dy 2.77 eV, cell repeated 2×1×1
Crystal: 88 atoms, lattice volume = 1221.061 Å³
The response gave no U.

Mean energy of the shell's filled levels (eV), polymorph S21, and the U at which r²SCAN+U meets HSE06: U in + (HSE06 − at U in) / (at U in + 1 − at U in)
element  measured from                      HSE06  at U in  at U in + 1  U (eV)
Dy       the mean of the filled F p levels  0.534  0.548    -0.027       2.79

U by element, polymorph S21. The U used comes from the state before the last search, as the mean over that element's sites, and the last column is how far it moves when recalculated in that search's lowest state
element  U used (eV)  from              change (eV)
Dy       2.77         matched to HSE06  0.02

Occupation-matrix control in r²SCAN+U, polymorph S21, Dy with 9 electrons: 33 of 37 starts converged (its two orbital bases give 37 distinct high-spin fillings), and the lowest 10 are listed. Heights are counted from the state that the search began with, which lies below them all.
  
start                                                           above lowest (eV an ion)  gap (eV)  moments (μB)
↑ z3 xz2 yz2 z(x2-y2) xyz x(x2-3y2) y(3x2-y2), ↓ xz2 yz2        0.0007                    0.75      Dy |m| 4.90 to 4.92
↑ x3 y3 z3 x(y2-z2) y(z2-x2) z(x2-y2) xyz, ↓ x3 xyz             0.0010                    0.75      Dy |m| 4.90 to 4.92
↑ z3 xz2 yz2 z(x2-y2) xyz x(x2-3y2) y(3x2-y2), ↓ xyz x(x2-3y2)  0.0016                    0.75      Dy |m| 4.90 to 4.92
↑ x3 y3 z3 x(y2-z2) y(z2-x2) z(x2-y2) xyz, ↓ y3 y(z2-x2)        0.0034                    0.74      Dy |m| 4.90 to 4.92
↑ z3 xz2 yz2 z(x2-y2) xyz x(x2-3y2) y(3x2-y2), ↓ xyz y(3x2-y2)  0.0036                    0.72      Dy |m| 4.90 to 4.92
↑ x3 y3 z3 x(y2-z2) y(z2-x2) z(x2-y2) xyz, ↓ z3 xyz             0.0037                    0.75      Dy |m| 4.90 to 4.92
↑ z3 xz2 yz2 z(x2-y2) xyz x(x2-3y2) y(3x2-y2), ↓ z3 x(x2-3y2)   0.0039                    0.68      Dy |m| 4.90 to 4.92
↑ x3 y3 z3 x(y2-z2) y(z2-x2) z(x2-y2) xyz, ↓ x3 x(y2-z2)        0.0040                    0.72      Dy |m| 4.90 to 4.92
↑ z3 xz2 yz2 z(x2-y2) xyz x(x2-3y2) y(3x2-y2), ↓ yz2 x(x2-3y2)  0.0042                    0.75      Dy |m| 4.90 to 4.92
↑ x3 y3 z3 x(y2-z2) y(z2-x2) z(x2-y2) xyz, ↓ y(z2-x2) z(x2-y2)  0.0043                    0.76      Dy |m| 4.90 to 4.92

The routes to the ground state at that U, polymorph S21. Each is named for its start, which the run is free to leave. The fillings tried have the nominal charge's count of electrons, or one within an electron of it. Where none of them beat the state that the search began with, an element's lowest filling is that state's
route                          E (eV)         gap (eV)  moments (μB)
lowest of all                  -130169.5286   0.762     Dy |m| 4.90 to 4.92
each element's lowest filling  -130169.5286   0.762     Dy |m| 4.90 to 4.92
Our code's search              -130161.12715  0.033     Dy |m| 2.97 to 4.92
U-ramping                      not converged            none

Unlike fillings after relaxation of the cell and atoms in r²SCAN+U+D4, polymorph S21. The spin orders are calculated on filling 1
state      atoms  volume (Å³ an atom)  space group  E (eV)         gap (eV)  moments (μB)
filling 1  44     14.128               P1           -130172.43468  0.622     Dy |m| 4.91 to 4.92
filling 2  44     14.141               P1           -130172.40535  0.605     Dy |m| 4.91 to 4.93
filling 3  44     14.026               P1           -130167.84898  0.0       N -0.01,-0.01,-0.14,-0.14,-0.02,-0.02 Dy |m| 1.13 to 4.92

The same in HSE06+D4, polymorph S21
state      E (eV)         gap (eV)  moments (μB)
filling 1  -130000.66954  2.784     Dy |m| 4.91 to 4.92
filling 2  -129998.52928  2.575     Dy |m| 3.01 to 4.93

The primitive cell to which the supercells and wavevectors below refer, and its spins, polymorph S21
a =   5.3262  -0.0080  -0.0075  (Å; length 5.326)
b =   0.2132   7.8680   0.0168  (Å; length 7.871)
c =   0.4818   2.1297  14.8375  (Å; length 14.997)
element  fractional position   moment (μB)
Dy       0.1534 0.9616 0.0865  +4.91
Dy       0.6696 0.0110 0.9005  +4.91
Dy       0.8186 0.8716 0.3898  +4.91
Dy       0.3686 0.0969 0.5833  +4.91
Dy       0.7496 0.4126 0.4113  +4.92
Dy       0.2907 0.6611 0.5642  +4.91
Dy       0.2950 0.6727 0.8135  +4.91
Dy       0.7752 0.5742 0.1663  +4.92
Dy       0.8397 0.3385 0.6910  +4.92
Dy       0.2538 0.2050 0.2831  +4.91



Heisenberg fit, E = −Σ J s·s′ over pairs of unit spins within 7.0 Å, polymorph S21: 38 orders, rms energy 0.690 meV, rms miss of an order that is left out 0.686 meV
pair   distance (Å)  pairs a cell  J (meV)         error (meV)
Dy–Dy  3.52–3.71     4             not determined
Dy–Dy  3.73–3.88     14            not determined
Dy–Dy  3.97–4.14     5             not determined
Dy–Dy  4.19–4.37     6             not determined
Dy–Dy  4.40–4.52     7             not determined
Dy–Dy  4.68–4.80     3             not determined
Dy–Dy  4.91–5.01     3             not determined
Dy–Dy  5.33–5.52     12            not determined
Dy–Dy  5.56–5.70     2             not determined
Dy–Dy  5.79–5.97     9             not determined
Dy–Dy  6.04–6.23     10            not determined
Dy–Dy  6.27–6.46     10            not determined
Dy–Dy  6.48–6.68     17            not determined
Dy–Dy  6.68–6.87     14            not determined
Dy–Dy  6.95–6.99     4             not determined




No Monte Carlo for polymorph S21, as the fit doesn't determine the couplings: it misses an order that is left out by over two fifths of the rms energy
range of the orders' energies, a spin, over k_B (K): 3.19

The lowest order after its own relaxation in r²SCAN+U+D4, polymorph S21
state         atoms  volume (Å³ an atom)  space group  E (eV)         gap (eV)  moments (μB)
lowest order  44     14.128               P1           -130172.43627  0.683     Dy |m| 4.91 to 4.92



Our DFT code, the run with spin–orbit coupling, polymorph S21. Fully relativistic potentials give this energy a zero of its own.
  R²SCAN+U gives a shell that isn't half full too little orbital moment, in an f shell by several times, so its orbital and total
  moments here are unreliable
Magnetization: |M| = 9.9098 μB,  M = (+9.9098, +0.0027, +0.0061) μB
E sigma→0 (E₀):  -129964.469257 eV
--- Hubbard shell moments (per corrected site; Tr N in electrons; μ in μ_B) ---
  shell 0 (Dy): Tr N=9.0443  μ_S=(+4.8475, +0.0002, +0.0009)  μ_L=(+0.7776, +0.0029, +0.0016)  μ=(+5.6251, +0.0031, +0.0024)
  shell 1 (Dy): Tr N=9.0477  μ_S=(-4.8440, -0.0002, +0.0006)  μ_L=(-0.7717, -0.0019, -0.0015)  μ=(-5.6157, -0.0021, -0.0009)
  shell 2 (Dy): Tr N=9.0153  μ_S=(+4.8696, +0.0005, -0.0014)  μ_L=(+0.7958, +0.0197, -0.0277)  μ=(+5.6654, +0.0202, -0.0292)
  shell 3 (Dy): Tr N=9.0135  μ_S=(+4.8715, +0.0002, +0.0002)  μ_L=(+0.7994, +0.0052, +0.0122)  μ=(+5.6709, +0.0054, +0.0124)
  shell 4 (Dy): Tr N=9.0168  μ_S=(+4.8700, +0.0010, +0.0013)  μ_L=(+0.7891, +0.0187, +0.0285)  μ=(+5.6591, +0.0197, +0.0298)
  (the other shells' lines are left out)

Our DFT code, high-frequency dielectric tensor by linear response in HSE06, polymorph S21, and the hybrid's share of exact exchange
  2.839    0.037   -0.016
  0.037    2.888    0.009
 -0.016    0.009    2.678
3 / trace = 3 / 8.405 = 0.357
Our DFT code warned that the k-mesh looks too coarse for this response.

On the structure relaxed in r2SCAN+EpsX+D4, polymorph S21 (44 atoms, P1, 13.958 Å³ an atom). The gaps are between the points of a coarse k-mesh, and so are upper limits
method and order                E (eV)         gap (eV)  net moment (μB)  moments (μB)
r2SCAN+EpsX+D4, lowest order    -130115.67272  5.801     10.0             Dy |m| 4.93 to 4.95
r2SCAN+EpsX+D4, parallel spins  -130115.67336  5.716     40.0             Dy |m| 4.93 to 4.95
HSE06+D4, lowest order          -130000.61896  3.039     10.0             Dy |m| 4.90 to 4.92
runs in which some moments turned over or changed size, to under a third, and which so ended in another state than they started in: that relaxation; the first row; the second row; the third row
the first row thereby came back to the order in which that relaxation began


Starting structure, polymorph S3, as r²SCAN+rVV10 relaxed it
atoms  volume (Å³ an atom)
44     13.663

Our DFT code, linear response in r²SCAN+U, polymorph S3, in a first state, with U in = Dy 4.0 eV, cell repeated 2×1×1
Crystal: 88 atoms, lattice volume = 1202.302 Å³
The response gave no U.

Mean energy of the shell's filled levels (eV), polymorph S3, and the U at which r²SCAN+U meets HSE06: U in + (HSE06 − at U in) / (at U in + 1 − at U in)
element  measured from                      HSE06  at U in  at U in + 1  U (eV)
Dy       the mean of the filled F p levels  0.487  -0.208   -0.768       2.76

Our DFT code, linear response in r²SCAN+U, polymorph S3, in the lowest state of the search below, with U in = Dy 2.76 eV, cell repeated 2×1×1
Crystal: 88 atoms, lattice volume = 1202.302 Å³
Dy (atom 34 and its equivalents): n₀ = 9.0337, χ₀ = -0.0321 eV⁻¹, χ = -0.0304 eV⁻¹, U = 1.660 eV
Dy (atom 35 and its equivalents): n₀ = 9.0376, χ₀ = -0.0333 eV⁻¹, χ = -0.0316 eV⁻¹, U = 1.598 eV
Dy (atom 36 and its equivalents): n₀ = 9.0151, χ₀ = -0.0167 eV⁻¹, χ = -0.0165 eV⁻¹, U = 0.885 eV
Dy (atom 37 and its equivalents): n₀ = 9.0156, χ₀ = -0.0165 eV⁻¹, χ = -0.0163 eV⁻¹, U = 0.827 eV
Dy (atom 38 and its equivalents): n₀ = 9.0172, χ₀ = -0.0161 eV⁻¹, χ = -0.0159 eV⁻¹, U = 0.911 eV
Dy (atom 39 and its equivalents): n₀ = 9.0148, χ₀ = -0.0162 eV⁻¹, χ = -0.0159 eV⁻¹, U = 0.913 eV
Dy (atom 40 and its equivalents): n₀ = 9.0436, χ₀ = -0.0350 eV⁻¹, χ = -0.0330 eV⁻¹, U = 1.704 eV
Dy (atom 41 and its equivalents): n₀ = 9.0340, χ₀ = -0.0284 eV⁻¹, χ = -0.0274 eV⁻¹, U = 1.339 eV
(the other sites' lines are left out, though they count in each element's mean)

Mean energy of the shell's filled levels (eV), polymorph S3, and the U at which r²SCAN+U meets HSE06: U in + (HSE06 − at U in) / (at U in + 1 − at U in)
element  measured from                      HSE06  at U in  at U in + 1  U (eV)
Dy       the mean of the filled F p levels  0.49   0.502    -0.07        2.78

U by element, polymorph S3. The U used comes from the state before the last search, as the mean over that element's sites, and the last column is how far it moves when recalculated in that search's lowest state
element  U used (eV)  from              change (eV)
Dy       2.76         matched to HSE06  0.02

Occupation-matrix control in r²SCAN+U, polymorph S3, Dy with 9 electrons: 36 of 37 starts converged (its two orbital bases give 37 distinct high-spin fillings), and the lowest 10 are listed.
  
start                                                                above lowest (eV an ion)  gap (eV)  moments (μB)
↑ x3 y3 z3 x(y2-z2) y(z2-x2) z(x2-y2) xyz, ↓ x3 z3                   0.0000                    1.11      Dy |m| 4.90 to 4.93
↑ z3 xz2 yz2 z(x2-y2) xyz x(x2-3y2) y(3x2-y2), ↓ xz2 xyz             0.0010                    1.11      Dy |m| 4.90 to 4.93
↑ x3 y3 z3 x(y2-z2) y(z2-x2) z(x2-y2) xyz, ↓ x3 xyz                  0.0013                    1.06      Dy |m| 4.90 to 4.93
↑ x3 y3 z3 x(y2-z2) y(z2-x2) z(x2-y2) xyz, ↓ y3 xyz                  0.0023                    1.04      Dy |m| 4.90 to 4.93
↑ z3 xz2 yz2 z(x2-y2) xyz x(x2-3y2) y(3x2-y2), ↓ z(x2-y2) x(x2-3y2)  0.0032                    1.05      Dy |m| 4.90 to 4.93
↑ x3 y3 z3 x(y2-z2) y(z2-x2) z(x2-y2) xyz, ↓ z3 x(y2-z2)             0.0034                    1.11      Dy |m| 4.90 to 4.93
↑ x3 y3 z3 x(y2-z2) y(z2-x2) z(x2-y2) xyz, ↓ y3 y(z2-x2)             0.0052                    1.07      Dy |m| 4.90 to 4.93
↑ z3 xz2 yz2 z(x2-y2) xyz x(x2-3y2) y(3x2-y2), ↓ xz2 z(x2-y2)        0.0053                    1.10      Dy |m| 4.90 to 4.93
↑ z3 xz2 yz2 z(x2-y2) xyz x(x2-3y2) y(3x2-y2), ↓ xz2 y(3x2-y2)       0.1709                    0.07      Dy |m| 3.04 to 4.93
↑ z3 xz2 yz2 z(x2-y2) xyz x(x2-3y2) y(3x2-y2), ↓ z3 y(3x2-y2)        0.1714                    0.82      Dy |m| 3.06 to 4.93

The routes to the ground state at that U, polymorph S3. Each is named for its start, which the run is free to leave. The fillings tried have the nominal charge's count of electrons, or one within an electron of it. Where none of them beat the state that the search began with, an element's lowest filling is that state's
route                          E (eV)         gap (eV)  moments (μB)
lowest of all                  -130169.75975  1.112     Dy |m| 4.90 to 4.93
each element's lowest filling  -130169.75954  1.114     Dy |m| 4.90 to 4.93
Our code's search              -130165.67191  0.083     Dy |m| 0.98 to 4.93
U-ramping                      not converged            none

Unlike fillings after relaxation of the cell and atoms in r²SCAN+U+D4, polymorph S3. The spin orders are calculated on filling 3
state      atoms  volume (Å³ an atom)  space group  E (eV)         gap (eV)  moments (μB)
filling 1  44     13.919               P1           -130172.70025  1.036     Dy |m| 4.90 to 4.93
filling 2  44     13.914               P1           -130172.67166  0.962     Dy |m| 4.90 to 4.94
filling 3  44     13.922               P1           -130172.7008   1.029     Dy |m| 4.90 to 4.94

The same in HSE06+D4, polymorph S3
state      E (eV)         gap (eV)  moments (μB)
filling 3  -130000.75553  3.217     Dy |m| 4.91 to 4.94
filling 2  -130000.7171   3.162     Dy |m| 4.91 to 4.94

The primitive cell to which the supercells and wavevectors below refer, and its spins, polymorph S3
a =   5.3765   0.0066   0.0095  (Å; length 5.377)
b =  -0.0347   7.8241  -0.0074  (Å; length 7.824)
c =  -0.0428  -2.9171  14.5644  (Å; length 14.854)
element  fractional position   moment (μB)
Dy       0.8700 0.9710 0.9020  +4.93
Dy       0.3906 0.0522 0.0968  +4.90
Dy       0.1859 0.8846 0.6022  +4.92
Dy       0.6424 0.0999 0.4154  +4.91
Dy       0.1408 0.4302 0.5820  +4.92
Dy       0.6988 0.6559 0.4304  +4.94
Dy       0.6325 0.6355 0.1908  +4.91
Dy       0.2230 0.5793 0.8262  +4.93
Dy       0.2036 0.3477 0.3021  +4.91
Dy       0.7460 0.2250 0.7202  +4.91


The order that is called the lowest from here on, polymorph S3
ududduuuuu in 100/010/001


Our DFT code, HSE06, polymorph S3, the lowest order, run in supercell 200/010/001
Crystal: 88 atoms, lattice volume = 1225.127 Å³
Magnetization: 40.0000 μB (430.0000 up, 390.0000 down)
Absolute magnetization: 100.5451 μB (∫|ρ↑−ρ↓|, with the PAW one-centre terms)
E sigma→0 (E₀):  -259988.368356 eV

Our DFT code, HSE06, polymorph S3, a rival (ddududdudduududuuduu in 200/010/001), run in supercell 200/010/001
Crystal: 88 atoms, lattice volume = 1225.127 Å³
Magnetization: 0.0000 μB (410.0000 up, 410.0000 down)
Absolute magnetization: 100.5464 μB (∫|ρ↑−ρ↓|, with the PAW one-centre terms)
E sigma→0 (E₀):  -259988.368030 eV

That rival above the lowest order, polymorph S3. It is the closest among the orders that fit one supercell with the lowest, kept their moments before the hybrid and differ from it in the fitted pairs' alignments. The hybrid's difference is rounded to a hundredth of a meV
functional  meV a primitive cell
r²SCAN+U    0.105
HSE06       0.160

No Monte Carlo for polymorph S3, as the fit doesn't determine the couplings: it misses an order that is left out by over two fifths of the rms energy
range of the orders' energies, a spin, over k_B (K): 2.26

The lowest order after its own relaxation in r²SCAN+U+D4, polymorph S3
state         atoms  volume (Å³ an atom)  space group  E (eV)         gap (eV)  moments (μB)
lowest order  44     13.922               P1           -130172.70145  1.087     Dy |m| 4.90 to 4.94



Our DFT code, the run with spin–orbit coupling, polymorph S3. Fully relativistic potentials give this energy a zero of its own.
  R²SCAN+U gives a shell that isn't half full too little orbital moment, in an f shell by several times, so its orbital and total
  moments here are unreliable
Magnetization: |M| = 19.8125 μB,  M = (+19.8125, -0.0030, +0.0000) μB
E sigma→0 (E₀):  -129964.727597 eV
--- Hubbard shell moments (per corrected site; Tr N in electrons; μ in μ_B) ---
  shell 0 (Dy): Tr N=9.0336  μ_S=(+4.8566, +0.0004, +0.0003)  μ_L=(+0.7917, +0.0028, +0.0025)  μ=(+5.6483, +0.0032, +0.0028)
  shell 1 (Dy): Tr N=9.0375  μ_S=(-4.8538, +0.0003, -0.0000)  μ_L=(-0.7958, +0.0046, -0.0007)  μ=(-5.6497, +0.0049, -0.0008)
  shell 2 (Dy): Tr N=9.0133  μ_S=(+4.8707, +0.0041, -0.0008)  μ_L=(+0.7153, +0.0698, -0.0184)  μ=(+5.5860, +0.0739, -0.0192)
  shell 3 (Dy): Tr N=9.0149  μ_S=(-4.8700, -0.0004, -0.0012)  μ_L=(-0.7882, -0.0003, -0.0296)  μ=(-5.6582, -0.0007, -0.0308)
  shell 4 (Dy): Tr N=9.0146  μ_S=(-4.8722, +0.0013, +0.0003)  μ_L=(-0.7764, +0.0226, -0.0020)  μ=(-5.6486, +0.0240, -0.0017)
  (the other shells' lines are left out)

Our DFT code, high-frequency dielectric response in HSE06, polymorph S3
The run gave no tensor, so it sets no share of exact exchange, and the final method is HSE06+D4.

On the structure relaxed in HSE06+D4, polymorph S3 (44 atoms, P1, 13.935 Å³ an atom). The gaps are between the points of a coarse k-mesh, and so are upper limits
method and order          E (eV)         gap (eV)  net moment (μB)  moments (μB)
HSE06+D4, lowest order    -130000.74183  3.358     20.0             Dy |m| 4.90 to 4.94
HSE06+D4, parallel spins  -130000.75536  3.292     40.0             Dy |m| 4.91 to 4.94
runs in which some moments turned over or changed size, to under a third, and which so ended in another state than they started in: the second row

The lowest order's own cell after that relaxation, and its moments over 0.3 μB, polymorph S3
a =   5.3678   0.0059   0.0113  (Å; length 5.368)
b =  -0.0358   7.8223  -0.0080  (Å; length 7.822)
c =  -0.0374  -2.9173  14.6057  (Å; length 14.894)
element  fractional position   moment (μB)
Dy       0.8680 0.9705 0.9036  +4.93
Dy       0.3874 0.0502 0.0958  -4.90
Dy       0.1878 0.8838 0.6021  +4.92
Dy       0.6449 0.0997 0.4146  -4.91
Dy       0.1413 0.4288 0.5817  -4.92
Dy       0.7000 0.6545 0.4300  +4.94
Dy       0.6332 0.6368 0.1900  +4.92
Dy       0.2223 0.5793 0.8269  +4.93
Dy       0.2032 0.3491 0.3001  +4.91
Dy       0.7454 0.2249 0.7228  +4.91
